# Optical properties: Mg2SbP3O12, polymorph S4

The nominal charges in Mg2SbP3O12 are Mg +2, Sb +5, P +5 and O -2.

Optical properties of Mg2SbP3O12 in polymorph S4
Structure: S4 (P1), 36 atoms
Method: independent electrons in r²SCAN+rVV10, shifted by 1.19 eV to HSE06's gap
Left out: excitons, local fields (not in the ±; a field response has them), transitions that need a phonon, spin–orbit coupling in the spectrum, bands over 26 eV up


VASP, static dielectric tensor before the shift
     E(ev)        X           Y           Z          XY          YZ          ZX
    0.000000    2.484985    2.462374    2.509497    0.000795    0.002004    0.001595

VASP, HSE06's levels at the band edges (eV)
 k-point     1 :       0.0000    0.0000    0.0000
  band No.  band energies     occupation
    105      -0.0825      2.00000
    106       0.0731      2.00000
    107       5.0857      0.00000
    108       5.6698      0.00000

Direct transitions in r²SCAN+rVV10, with oscillator strengths f along x, y, z
lowest: 3.824 eV at Γ, (O p 99%) → (Sb s 37%, O p 36% and O s 19%), f = 0.0001, 0.0000, 0.0000
lowest with f ≥ 0.05: 5.029 eV at Γ, (O p 98%) → (Sb s 42%, O p 38% and O s 12%), f = 0.0107, 0.0001, 0.0890

First and highest prominent peaks of the mean ε₂ below 15 eV
6.20 eV: 0.63, O p → Sb s 40% and O p → O p 38%
7.12 eV: 0.92, O p → Sb s 39% and O p → O p 37%
12.88 eV: 2.88, O p → O p 35% and O p → P p 11%

Colour of daylight after 10 µm (CIELAB)
after the shift: L* 100, a* 0, b* 0
with no shift: L* 100, a* 0, b* 0

Values (± is the change between k-meshes, and at least the last digit)
Gap in r²SCAN+rVV10 (eV): 3.82
Gap in HSE06 (eV): 5.01 ± 0.02
Least direct gap after the shift (eV): 5.01 ± 0.02
Mean electronic permittivity after the shift: 2.35 ± 0.01
Most that the missing bands could add to it, by the sum rule: 0.39
Mean permittivity with no shift: 2.49
Mean index at 589 nm: 1.546 ± 0.001
Birefringence at 589 nm without local fields: 0.014 ± 0.001
Abbe number: 57 ± 1
Energy at which absorption first reaches 1 per µm (eV): 5.56 ± 0.02
Absorption 0.5 eV above the least direct gap (1/µm): 0.6 ± 0.1
Exciton's radius in the hydrogen model (Å): 1.1 (under the model's least radius, 8; binding: no value)



Wall time and hardware
Rough PBE steps, only to start the orbitals (for the spectrum), in VASP at 600 eV, 36 atoms of S4 (P1), 12 k-points, 140 bands: 86 s on 16 CPU cores (AMD EPYC)
r²SCAN+rVV10, self-consistent (for the spectrum), in VASP at 600 eV, 36 atoms of S4 (P1), 12 k-points, 140 bands: 191 s on 16 CPU cores (AMD EPYC)
r²SCAN+rVV10, dielectric function at the held density (for the spectrum), in VASP at 600 eV, 36 atoms of S4 (P1), 14 k-points, 256 bands: 188 s on 16 CPU cores (AMD EPYC)
r²SCAN+rVV10, dielectric function at the held density (for the spectrum), in VASP at 600 eV, 36 atoms of S4 (P1), 38 k-points, 256 bands: 487 s on 16 CPU cores (AMD EPYC)
r²SCAN+rVV10, dipoles at single k-points at the held density (for the spectrum), in VASP at 600 eV, 36 atoms of S4 (P1), 1 k-point, 160 bands: 25 s on 16 CPU cores (AMD EPYC)
Rough PBE steps, only to start the orbitals (for HSE06's gap), in VASP at 500 eV, 36 atoms of S4 (P1), 4 k-points, 140 bands: 50 s on 16 CPU cores (AMD EPYC)
r²SCAN, self-consistent (for HSE06's gap), in VASP at 500 eV, 36 atoms of S4 (P1), 4 k-points, 140 bands: 80 s on 16 CPU cores (AMD EPYC)
r²SCAN, continued with the band edges' points (for HSE06's gap), in VASP at 500 eV, 36 atoms of S4 (P1), 4 k-points, 139 bands: 81 s on 16 CPU cores (AMD EPYC)
HSE06, self-consistent from converged r²SCAN orbitals (for HSE06's gap), in VASP at 500 eV, 36 atoms of S4 (P1), 4 k-points, 116 bands: 508 s on 16 CPU cores (AMD EPYC)
Rough PBE steps, only to start the orbitals (for the error bar of HSE06's gap), in VASP at 500 eV, 36 atoms of S4 (P1), 2 k-points, 140 bands: 21 s on 16 CPU cores (Intel(R) Xeon(R) Processor)
r²SCAN, self-consistent (for the error bar of HSE06's gap), in VASP at 500 eV, 36 atoms of S4 (P1), 2 k-points, 140 bands: 57 s on 16 CPU cores (Intel(R) Xeon(R) Processor)
r²SCAN, continued with the band edges' points (for the error bar of HSE06's gap), in VASP at 500 eV, 36 atoms of S4 (P1), 2 k-points, 140 bands: 60 s on 16 CPU cores (Intel(R) Xeon(R) Processor)
HSE06, self-consistent from converged r²SCAN orbitals (for the error bar of HSE06's gap), in VASP at 500 eV, 36 atoms of S4 (P1), 2 k-points, 120 bands: 143 s on 16 CPU cores (Intel(R) Xeon(R) Processor)

Further known sources of error: the limited number of empty bands.
